# Local structure and the atoms' vibrations: MnAsTe4F, polymorph S40

The nominal charges in MnAsTe4F are Mn +4, As +5, Te -2 and F -1.

Local structure and the atoms' vibrations of polymorph S40: near contacts, from the learned potential's harmonic phonons
| Pair | Contacts in the primitive cell | Mean length (Å) | Static variance (Å²) | Thermal σ² at 20 K (Å²) | At 300 K | Range of lengths (Å) | Range of σ² at 300 K |
| --- | --- | --- | --- | --- | --- | --- | --- |
| F–F | 4 | 2.595 | 0.0005 | 0.0053 | 0.0099 | 2.569 to 2.625 | 0.0092 to 0.0103 |
| Mn–F | 12 | 2.134 | 0.0006 | 0.0041 | 0.0080 | 2.105 to 2.192 | 0.0066 to 0.0115 |
| Te–F | 28 | 3.542 | 0.0289 | 0.0063 | 0.0233 | 3.147 to 3.861 | 0.0130 to 0.0304 |
| Mn–Te | 12 | 2.957 | 0.0115 | 0.0035 | 0.0150 | 2.841 to 3.147 | 0.0093 to 0.0308 |
| Te–As | 24 | 2.939 | 0.0617 | 0.0039 | 0.0243 | 2.646 to 3.501 | 0.0052 to 0.0743 |
| Te–Te | 25 | 3.251 | 0.0912 | 0.0038 | 0.0275 | 2.815 to 3.742 | 0.0065 to 0.0778 |

The atoms' vibrations in S40, where β is the reduced partition function ratio for a nominal isotope one unit heavier than the element's mean mass
| Element | Kinetic energy at 300 K (meV) | Mean force constant (N/m) | 1000 ln β per mass unit at 300 K | At 600 K |
| --- | --- | --- | --- | --- |
| F | 44.23 | 86 | 10.55 | 2.72 |
| Mn | 40.94 | 96 | 1.50 | 0.38 |
| As | 40.14 | 82 | 0.70 | 0.18 |
| Te | 39.49 | 73 | 0.22 | 0.05 |

Limits and warnings
The motion is harmonic, so the peaks are symmetric. These values have no error bar of their own.
For these phonons DFT's structure of S40 was relaxed afresh in the learned potential, which changed it by −1.3% in volume and up to 0.45 Å in an atom's place. The phonons are those of the result, which can differ from the search's structure too.
With the force constants interpolated between the supercell's own wave vectors, S40 has imaginary modes down to 0.17i THz, which are left out of any sum that meets them. At q = (1/8, 0, −3/8) in the conventional cell's reciprocal axes, interpolation gives 0.12i THz, and a supercell that holds that wave vector gives 0.31 THz. So that mode is an artefact of the interpolation.
The potential has no spins, so magnetic order, its heat capacity and its coupling to the lattice are left out.
In S40 45% of the rms force at 300 K isn't harmonic, so its values at that temperature and above are rough.
No separate long-range electric term is added to the phonons, so the splitting of longitudinal from transverse optical modes is missing at Γ and rough near it.
The Te–Te shell has no clear end, as the next distance after 3.742 Å is 3.887 Å.
A shell ends at the widest gap in its distances that begins within 1.35 times the shortest. For loose contacts a small change of structure can move that end far, so their counts and means can't be compared between polymorphs. The F–F contacts stop at 2.625 Å, and the next is at 4.095 Å. The Te–F contacts stop at 3.861 Å, and the next is at 4.153 Å.

Wall time and hardware
The phonons, the pair distributions and the neutron spectra together, in the learned potential, for S40 (28 atoms in the cell): 10 s on one H100 and 20 CPU cores, both shared with up to five other calculations.
